# More states and competing phases in DFT: Ca3Cr2Ga2O3F18

DFT here is VASP in r²SCAN+rVV10.

S17, as DFT relaxed it:
P1; a 6.761, b 7.228, c 9.006, α 95.4, β 105.3, γ 112.7
Ca 0.517 0.296 0.757
Ca 0.421 0.927 0.028
Ca 0.968 0.126 0.390
Cr 0.009 0.434 0.064
Cr 0.597 0.335 0.407
Ga 0.969 0.080 0.741
Ga 0.843 0.760 0.014
O 0.327 0.778 0.595
O 0.353 0.726 0.473
O 0.528 0.439 0.277
F 0.139 0.954 0.093
F 0.236 0.024 0.816
F 0.590 0.101 0.298
F 0.794 0.885 0.837
F 0.736 0.167 0.670
F 0.895 0.418 0.461
F 0.164 0.279 0.654
F 0.693 0.222 0.987
F 0.640 0.497 0.586
F 0.096 0.275 0.935
F 0.544 0.572 0.918
F 0.757 0.909 0.145
F 0.916 0.565 0.893
F 0.872 0.907 0.546
F 0.296 0.648 0.120
F 0.906 0.606 0.169
F 0.085 0.325 0.236
F 0.344 0.160 0.447
Ca has 6 to 8 F at 2.17–2.65 Å; Cr has 5 or 6 O/F at 1.52–1.97 Å, not counting any longer bonds; Ga has 6 F at 1.84–1.99 Å; O–O contacts of 1.21 Å.

The relaxation of S17 on the coarser k-mesh, printed by the script:
step   energy/eV  volume/Å³  force/(eV/Å)  pressure/GPa  cycles
   1  -242.11236     386.95        0.4338         0.288       6
   2  -242.12185    379.254         0.412         0.997      17
   3  -242.15334    381.258        0.1001        -0.078      17
   4  -242.15399     381.16        0.0877        -0.058      17
   5  -242.15612    380.995        0.0263        -0.053      13
   6   -243.3592    380.995        0.3797         0.087       5
   7  -243.34041    373.417        0.3817         0.873      15
   8   -243.3705    381.232        0.0517         0.066      17
   9  -243.36976    382.527        0.0784          -0.1      16
  10  -243.37092     382.02        0.0153        -0.075      16

VASP's OSZICAR for S17, on the final 4×4×3 k-mesh:
       N       E                     dE             d eps       ncg     rms          rms(c)
DAV:   1    -0.243371608640E+03   -0.24337E+03   -0.53511E-03 17210   0.667E-02    0.479E-01
DAV:   2    -0.243371597637E+03    0.11003E-04   -0.16573E-04 19330   0.595E-02    0.461E-01
DAV:   3    -0.243370781225E+03    0.81641E-03   -0.79149E-05 16540   0.565E-02    0.153E-02
DAV:   4    -0.243370785642E+03   -0.44177E-05   -0.92995E-06 13950   0.272E-02    0.135E-02
DAV:   5    -0.243370775138E+03    0.10504E-04   -0.30732E-06 12340   0.235E-02    0.977E-03
DAV:   6    -0.243370793517E+03   -0.18379E-04   -0.19152E-06 11840   0.191E-02    0.969E-03
DAV:   7    -0.243370781277E+03    0.12239E-04   -0.27683E-06 11580   0.180E-02    0.273E-03
DAV:   8    -0.243370787888E+03   -0.66108E-05   -0.13871E-06 11350   0.166E-02
   1 F= -.24337079E+03 E0= -.24337079E+03  d E =-.949018E-21  mag=     4.0000

S204, as DFT relaxed it:
P1; a 6.049, b 7.007, c 9.626, α 99.8, β 97.7, γ 100.7
Ca 0.767 0.349 0.085
Ca 0.997 0.943 0.222
Ca 0.547 0.613 0.674
Cr 0.306 0.516 0.264
Cr 0.131 0.244 0.845
Ga 0.468 0.782 0.052
Ga 0.593 0.077 0.487
O 0.934 0.678 0.515
O 0.050 0.079 0.712
O 0.996 0.671 0.639
F 0.643 0.323 0.593
F 0.913 0.390 0.859
F 0.720 0.661 0.053
F 0.478 0.800 0.865
F 0.284 0.513 0.055
F 0.591 0.912 0.611
F 0.211 0.874 0.062
F 0.339 0.549 0.462
F 0.044 0.633 0.250
F 0.997 0.133 0.977
F 0.847 0.069 0.416
F 0.407 0.211 0.923
F 0.508 0.766 0.266
F 0.669 0.029 0.124
F 0.310 0.043 0.396
F 0.080 0.281 0.237
F 0.552 0.387 0.256
F 0.285 0.434 0.766
Ca has 5 to 8 F at 2.17–2.51 Å; Cr has 5 or 6 O/F at 1.53–1.99 Å, not counting any longer bonds; Ga has 4 or 6 F at 1.77–2.06 Å; O–O contacts of 1.21 Å.

The relaxation of S204 on the coarser k-mesh, printed by the script:
step   energy/eV  volume/Å³  force/(eV/Å)  pressure/GPa  cycles
   1   -241.5075    397.718        0.5507         0.213     138
   2  -242.76774    389.808        0.7384         0.942       5
   3  -242.76837    389.808        0.7383         0.974       7
   4  -242.75556    397.645         0.755         0.437      14
   5  -242.81107    389.802        0.1694        -0.098      12
   6  -242.80735    389.185        0.3205        -0.149      14
   7  -242.82391    389.284        0.0758         0.096      15
   8  -242.82487    389.626        0.0563        -0.007      16
   9  -242.82619     389.33        0.0759         0.048      11
  10  -242.82656    390.567        0.1117        -0.042      12
  11    -242.827    390.396        0.0484        -0.079      15
  12  -242.82726    389.274        0.0395         0.043      13

VASP's OSZICAR for S204, on the final 4×4×3 k-mesh:
       N       E                     dE             d eps       ncg     rms          rms(c)
DAV:   1     0.582392010850E+04    0.58239E+04   -0.10981E+05 16200   0.205E+03
DAV:   2     0.966941343009E+03   -0.48570E+04   -0.46611E+04 21280   0.107E+03
DAV:   3    -0.210158634903E+03   -0.11771E+04   -0.11099E+04 28520   0.520E+02
DAV:   4    -0.361943623676E+03   -0.15178E+03   -0.14823E+03 31190   0.227E+02
DAV:   5    -0.371691236922E+03   -0.97476E+01   -0.95528E+01 27600   0.559E+01
DAV:   6    -0.372919465117E+03   -0.12282E+01   -0.12096E+01 30970   0.211E+01    0.514E+01
DAV:   7    -0.252592839046E+03    0.12033E+03   -0.30242E+02 28850   0.823E+01    0.365E+01
DAV:   8    -0.249805808579E+03    0.27870E+01   -0.17433E+02 29200   0.529E+01    0.387E+01
DAV:   9    -0.239933282804E+03    0.98725E+01   -0.47021E+01 28860   0.379E+01    0.245E+01
DAV:  10    -0.239733424871E+03    0.19986E+00   -0.45763E+01 29310   0.301E+01    0.254E+01
DAV:  11    -0.239017624146E+03    0.71580E+00   -0.22826E+01 28840   0.164E+01    0.214E+01
DAV:  12    -0.239998816121E+03   -0.98119E+00   -0.29673E+01 27690   0.917E+00    0.230E+01
DAV:  13    -0.239483404199E+03    0.51541E+00   -0.11054E+01 28640   0.754E+00    0.180E+01
DAV:  14    -0.239710279764E+03   -0.22688E+00   -0.27336E-01 26310   0.352E+00    0.184E+01
DAV:  15    -0.239755906329E+03   -0.45627E-01   -0.28063E-02 28800   0.132E+00    0.183E+01
DAV:  16    -0.239892263322E+03   -0.13636E+00   -0.99682E-03 29010   0.993E-01    0.181E+01
DAV:  17    -0.218065286436E+03    0.21827E+02   -0.37846E+01 25210   0.477E+01    0.306E+01
DAV:  18    -0.211368483463E+03    0.66968E+01   -0.65562E+00 28690   0.133E+01    0.331E+01
DAV:  19    -0.220535495689E+03   -0.91670E+01   -0.15779E+00 26850   0.130E+01    0.267E+01
DAV:  20    -0.239558066510E+03   -0.19023E+02   -0.16673E+01 25970   0.187E+01    0.128E+01
DAV:  21    -0.240841577495E+03   -0.12835E+01   -0.15975E+00 29640   0.551E+00    0.113E+01
DAV:  22    -0.241823604245E+03   -0.98203E+00   -0.24574E-01 29620   0.433E+00    0.850E+00
DAV:  23    -0.242865053794E+03   -0.10414E+01   -0.87376E-01 28590   0.102E+01    0.208E+00
DAV:  24    -0.242744661814E+03    0.12039E+00   -0.25758E-01 30940   0.384E+00    0.358E+00
DAV:  25    -0.242803023988E+03   -0.58362E-01   -0.20656E-02 27640   0.111E+00    0.307E+00
DAV:  26    -0.242901506606E+03   -0.98483E-01   -0.52226E-02 28740   0.253E+00    0.136E+00
DAV:  27    -0.242899760480E+03    0.17461E-02   -0.15934E-02 30510   0.109E+00    0.108E+00
DAV:  28    -0.242893210843E+03    0.65496E-02   -0.15458E-03 29230   0.375E-01    0.104E+00
DAV:  29    -0.242877089845E+03    0.16121E-01   -0.41829E-03 28300   0.797E-01    0.101E+00
DAV:  30    -0.242867210862E+03    0.98790E-02   -0.32060E-03 28400   0.589E-01    0.940E-01
DAV:  31    -0.242862067896E+03    0.51430E-02   -0.95628E-04 29120   0.381E-01    0.871E-01
DAV:  32    -0.242854504977E+03    0.75629E-02   -0.20829E-03 28030   0.690E-01    0.702E-01
DAV:  33    -0.242842293226E+03    0.12212E-01   -0.55610E-03 28000   0.111E+00    0.596E-01
DAV:  34    -0.242836650962E+03    0.56423E-02   -0.67991E-03 27870   0.118E+00    0.360E-01
DAV:  35    -0.242833805898E+03    0.28451E-02   -0.42487E-03 29110   0.808E-01    0.292E-01
DAV:  36    -0.242832337692E+03    0.14682E-02   -0.10698E-03 29810   0.467E-01    0.238E-01
DAV:  37    -0.242831086675E+03    0.12510E-02   -0.17429E-03 28840   0.725E-01    0.177E-01
DAV:  38    -0.242831102211E+03   -0.15536E-04   -0.11307E-03 29160   0.279E-01    0.149E-01
DAV:  39    -0.242831244766E+03   -0.14255E-03   -0.43170E-04 28220   0.239E-01    0.759E-02
DAV:  40    -0.242831126095E+03    0.11867E-03   -0.93522E-05 20610   0.168E-01    0.614E-02
DAV:  41    -0.242831106394E+03    0.19701E-04   -0.13563E-04 26220   0.900E-02    0.644E-02
DAV:  42    -0.242831095582E+03    0.10812E-04   -0.13681E-05 15670   0.736E-02    0.465E-02
DAV:  43    -0.242831094585E+03    0.99724E-06   -0.33502E-05 19230   0.630E-02
   1 F= -.24283109E+03 E0= -.24283109E+03  d E =-.379386E-13  mag=     0.0009

CrOF3, as DFT relaxed it:
I41/amd (origin choice 1); a 7.126, b 7.126, c 10.279, α 90.0, β 90.0, γ 90.0
Cr 8c 0.750 0.000 0.875
O 8e 0.000 0.000 0.559
F 16g 0.190 0.810 0.000
F 8e 0.000 0.000 0.813
Cr has 6 F at 1.89–1.91 Å; O–O contacts of 1.21 Å.

The relaxation of CrOF3 on the coarser k-mesh, printed by the script:
step   energy/eV  volume/Å³  force/(eV/Å)  pressure/GPa  cycles
   1  -172.64546    261.809        0.1549         0.698      20
   2  -172.62961    256.607         0.155         2.168      13
   3  -172.66162    261.007        0.0143          0.03      21

VASP's OSZICAR for CrOF3, on the final 4×4×5 k-mesh:
       N       E                     dE             d eps       ncg     rms          rms(c)
DAV:   1     0.468662915113E+04    0.46866E+04   -0.79330E+04 13072   0.217E+03
DAV:   2     0.840964214428E+03   -0.38457E+04   -0.36804E+04 15940   0.118E+03
DAV:   3    -0.873581424543E+02   -0.92832E+03   -0.85813E+03 21856   0.632E+02
DAV:   4    -0.249914417561E+03   -0.16256E+03   -0.15252E+03 23208   0.331E+02
DAV:   5    -0.268546133463E+03   -0.18632E+02   -0.17954E+02 23064   0.992E+01
DAV:   6    -0.270992274940E+03   -0.24461E+01   -0.23777E+01 23168   0.395E+01    0.492E+01
DAV:   7    -0.171189512263E+03    0.99803E+02   -0.52718E+01 20200   0.984E+01    0.288E+01
DAV:   8    -0.171266035547E+03   -0.76523E-01   -0.18983E+01 22424   0.306E+01    0.211E+01
DAV:   9    -0.171801846975E+03   -0.53581E+00   -0.76058E+00 21464   0.309E+01    0.142E+01
DAV:  10    -0.172347986108E+03   -0.54614E+00   -0.19810E+00 23136   0.126E+01    0.106E+01
DAV:  11    -0.172604949198E+03   -0.25696E+00   -0.11268E+00 18656   0.130E+01    0.217E+00
DAV:  12    -0.172636975376E+03   -0.32026E-01   -0.22948E-01 21752   0.718E+00    0.122E+00
DAV:  13    -0.172658055750E+03   -0.21080E-01   -0.61964E-02 21872   0.275E+00    0.594E-01
DAV:  14    -0.172659571071E+03   -0.15153E-02   -0.50494E-03 22328   0.692E-01    0.397E-01
DAV:  15    -0.172660898836E+03   -0.13278E-02   -0.24413E-03 21552   0.653E-01    0.873E-02
DAV:  16    -0.172660995149E+03   -0.96313E-04   -0.42281E-04 20584   0.261E-01    0.542E-02
DAV:  17    -0.172661039807E+03   -0.44658E-04   -0.11719E-04 20176   0.109E-01    0.334E-02
DAV:  18    -0.172661043750E+03   -0.39433E-05   -0.26163E-05 12696   0.751E-02
   1 F= -.17266104E+03 E0= -.17266104E+03  d E =-.750642E-21  mag=    16.0001

CrF4, as DFT relaxed it:
P212121; a 4.966, b 5.220, c 8.839, α 90.0, β 90.0, γ 90.0
Cr 4a 0.341 0.633 0.369
F 4a 0.935 0.146 0.245
F 4a 0.463 0.950 0.280
F 4a 0.267 0.359 0.465
F 4a 0.672 0.665 0.480
Cr has 6 F at 1.70–1.93 Å.

The relaxation of CrF4 on the coarser k-mesh, printed by the script:
step   energy/eV  volume/Å³  force/(eV/Å)  pressure/GPa  cycles
   1  -165.50073    235.784        0.3409        -2.245      29
   2  -165.51641    231.098        0.3302        -1.338      12
   3   -165.5384    229.847        0.0615         0.208      14
   4  -165.54293    230.627        0.0595         0.089      14
   5  -165.54574    230.539        0.0207        -0.013      14
   6  -165.54975    230.566        0.0376        -0.159      13
   7   -165.5674    230.369         0.212        -0.937      14
   8  -165.56234    229.861        0.4686        -1.882      14
   9  -165.58193    229.904        0.1406        -0.628      13
  10  -165.58139    228.683        0.1716        -0.535      14
  11  -165.59261    229.432        0.0371        -0.215      14
  12   -165.5942    229.119        0.0123        -0.054      13

VASP's OSZICAR for CrF4, on the final 5×5×3 k-mesh:
       N       E                     dE             d eps       ncg     rms          rms(c)
DAV:   1     0.510427595850E+04    0.51043E+04   -0.81697E+04  8664   0.233E+03
DAV:   2     0.915864593250E+03   -0.41884E+04   -0.40035E+04 10469   0.123E+03
DAV:   3    -0.894749026875E+02   -0.10053E+04   -0.92609E+03 14860   0.681E+02
DAV:   4    -0.257914454200E+03   -0.16844E+03   -0.16032E+03 15640   0.327E+02
DAV:   5    -0.273752812089E+03   -0.15838E+02   -0.15402E+02 15496   0.968E+01
DAV:   6    -0.275392281496E+03   -0.16395E+01   -0.15986E+01 15624   0.370E+01    0.482E+01
DAV:   7    -0.173349974252E+03    0.10204E+03   -0.45734E+01 14016   0.110E+02    0.285E+01
DAV:   8    -0.168394636470E+03    0.49553E+01   -0.57959E+01 15120   0.123E+02    0.269E+01
DAV:   9    -0.165666766255E+03    0.27279E+01   -0.84724E+00 15120   0.836E+01    0.202E+01
DAV:  10    -0.165370550758E+03    0.29622E+00   -0.96323E-01 15584   0.857E+00    0.201E+01
DAV:  11    -0.165357840152E+03    0.12711E-01   -0.27858E-02 15528   0.204E+00    0.204E+01
DAV:  12    -0.169537095626E+03   -0.41793E+01   -0.23677E+01 14352   0.607E+01    0.213E+01
DAV:  13    -0.167980132807E+03    0.15570E+01   -0.19003E+00 14472   0.167E+01    0.172E+01
DAV:  14    -0.165665985068E+03    0.23141E+01   -0.60214E+00 14984   0.255E+01    0.548E+00
DAV:  15    -0.165571009807E+03    0.94975E-01   -0.93289E-01 15016   0.112E+01    0.242E+00
DAV:  16    -0.165592369166E+03   -0.21359E-01   -0.43911E-02 15464   0.252E+00    0.278E+00
DAV:  17    -0.165620968085E+03   -0.28599E-01   -0.20551E-02 14952   0.146E+00    0.259E+00
DAV:  18    -0.165603722848E+03    0.17245E-01   -0.50561E-02 14352   0.254E+00    0.148E+00
DAV:  19    -0.165595721589E+03    0.80013E-02   -0.28499E-02 15240   0.173E+00    0.747E-01
DAV:  20    -0.165594913060E+03    0.80853E-03   -0.41087E-03 14904   0.953E-01    0.418E-01
DAV:  21    -0.165594925583E+03   -0.12523E-04   -0.36228E-03 14632   0.639E-01    0.117E-01
DAV:  22    -0.165594983009E+03   -0.57427E-04   -0.58261E-04 15608   0.210E-01    0.387E-02
DAV:  23    -0.165595013264E+03   -0.30255E-04   -0.51759E-05 11056   0.772E-02    0.143E-02
DAV:  24    -0.165595016821E+03   -0.35565E-05   -0.81110E-06  5432   0.488E-02
   1 F= -.16559502E+03 E0= -.16559502E+03  d E =-.281298E-15  mag=     8.0000

Cr2F7, as DFT relaxed it:
P21; a 7.197, b 4.831, c 12.546, α 90.0, β 97.7, γ 90.0
Cr 2a 0.973 0.243 0.893
Cr 2a 0.919 0.736 0.675
Cr 2a 0.581 0.234 0.324
Cr 2a 0.527 0.743 0.107
F 2a 0.989 0.064 0.189
F 2a 0.961 0.433 0.613
F 2a 0.832 0.366 0.329
F 2a 0.779 0.617 0.119
F 2a 0.837 0.932 0.566
F 2a 0.933 0.926 0.977
F 2a 0.882 0.040 0.767
F 2a 0.603 0.070 0.185
F 2a 0.652 0.920 0.376
F 2a 0.726 0.369 0.906
F 2a 0.674 0.611 0.693
F 2a 0.558 0.411 0.439
F 2a 0.498 0.541 0.234
F 2a 0.444 0.425 0.024
Cr has 6 F at 1.70–1.95 Å.

The relaxation of Cr2F7 on the coarser k-mesh, printed by the script:
step   energy/eV  volume/Å³  force/(eV/Å)  pressure/GPa  cycles
   1  -314.53559    480.043        0.5108         -2.46      20
   2  -314.66177    470.504        0.5209        -2.422      12
   3  -314.80569      457.6         0.478        -1.905      12
   4  -314.90933     444.78        0.3741        -1.154      12
   5  -314.95464    434.413        0.2407         -0.39      15
   6  -314.95748     429.26        0.1307         0.399      13
   7  -314.95603    432.198        0.1925         0.069      15
   8  -314.96772    435.257        0.0529        -0.169      14
   9  -314.96934    432.291        0.0303         0.159      11

VASP's OSZICAR for Cr2F7, on the final 5×3×2 k-mesh:
       N       E                     dE             d eps       ncg     rms          rms(c)
DAV:   1     0.977816079384E+04    0.97782E+04   -0.14482E+05 10624   0.234E+03
DAV:   2     0.193420529884E+04   -0.78440E+04   -0.74945E+04 12584   0.123E+03
DAV:   3    -0.953327940890E+01   -0.19437E+04   -0.17860E+04 17664   0.734E+02
DAV:   4    -0.434942576352E+03   -0.42541E+03   -0.39358E+03 18768   0.431E+02
DAV:   5    -0.493701779553E+03   -0.58759E+02   -0.56445E+02 18192   0.197E+02
DAV:   6    -0.500899663959E+03   -0.71979E+01   -0.69636E+01 18992   0.538E+01    0.593E+01
DAV:   7    -0.327753950306E+03    0.17315E+03   -0.93192E+01 16944   0.105E+02    0.353E+01
DAV:   8    -0.314967368212E+03    0.12787E+02   -0.97992E+01 18208   0.101E+02    0.277E+01
DAV:   9    -0.314607719212E+03    0.35965E+00   -0.10189E+01 17808   0.502E+01    0.242E+01
DAV:  10    -0.314838396208E+03   -0.23068E+00   -0.10374E+00 19000   0.154E+01    0.213E+01
DAV:  11    -0.315167119954E+03   -0.32872E+00   -0.29348E+00 17408   0.173E+01    0.575E+00
DAV:  12    -0.314946664636E+03    0.22046E+00   -0.10133E+00 17400   0.232E+01    0.160E+00
DAV:  13    -0.314976312245E+03   -0.29648E-01   -0.23308E-01 19048   0.370E+00    0.118E+00
DAV:  14    -0.314970238113E+03    0.60741E-02   -0.57655E-02 17760   0.399E+00    0.553E-01
DAV:  15    -0.314970976529E+03   -0.73842E-03   -0.89260E-03 18896   0.110E+00    0.286E-01
DAV:  16    -0.314970421324E+03    0.55520E-03   -0.13312E-03 17504   0.729E-01    0.142E-01
DAV:  17    -0.314970411882E+03    0.94429E-05   -0.10930E-03 17840   0.366E-01    0.589E-02
DAV:  18    -0.314970452378E+03   -0.40496E-04   -0.14272E-04 13504   0.206E-01    0.373E-02
DAV:  19    -0.314970473076E+03   -0.20698E-04   -0.15466E-04 12432   0.917E-02    0.309E-02
DAV:  20    -0.314970472932E+03    0.14345E-06   -0.21903E-05  7224   0.721E-02
   1 F= -.31497047E+03 E0= -.31497047E+03  d E =-.441702E-44  mag=    20.0001

CaCr2F10, as DFT relaxed it:
C2; a 8.806, b 6.370, c 7.376, α 90.0, β 115.8, γ 90.0
Ca 2a 0.000 0.457 0.000
Cr 4c 0.492 0.501 0.742
F 4c 0.724 0.533 0.375
F 4c 0.279 0.462 0.128
F 2b 0.000 0.927 0.500
F 2a 0.000 0.079 0.000
F 4c 0.974 0.727 0.792
F 4c 0.030 0.275 0.729
Ca has 7 F at 2.21–2.42 Å; Cr has 6 F at 1.73–1.94 Å.

The relaxation of CaCr2F10 on the coarser k-mesh, printed by the script:
step   energy/eV  volume/Å³  force/(eV/Å)  pressure/GPa  cycles
   1  -112.92142    191.866         0.299        -1.538      20
   2  -112.93289    188.053        0.2768        -0.867      12
   3  -112.94596    186.564        0.0395        -0.009      13
   4  -112.94771    186.265        0.0271        -0.032      13
   5  -112.94831    186.021         0.027        -0.116      13
   6  -112.94843     185.94        0.0072         0.138      11
   7  -112.94677    186.635        0.0871         0.101      15
   8  -112.94834    186.193        0.0084         -0.09      14

VASP's OSZICAR for CaCr2F10, on the final 5×5×4 k-mesh:
       N       E                     dE             d eps       ncg     rms          rms(c)
DAV:   1     0.285263616673E+04    0.28526E+04   -0.52945E+04 10456   0.203E+03
DAV:   2     0.453975928880E+03   -0.23987E+04   -0.22949E+04 13816   0.113E+03
DAV:   3    -0.111079595546E+03   -0.56506E+03   -0.53148E+03 18088   0.546E+02
DAV:   4    -0.177291675149E+03   -0.66212E+02   -0.64787E+02 19008   0.237E+02
DAV:   5    -0.181137716847E+03   -0.38460E+01   -0.37405E+01 18352   0.591E+01
DAV:   6    -0.181491926534E+03   -0.35421E+00   -0.34098E+00 18832   0.176E+01    0.380E+01
DAV:   7    -0.117207075736E+03    0.64285E+02   -0.30763E+01 16872   0.956E+01    0.222E+01
DAV:   8    -0.113338950851E+03    0.38681E+01   -0.30284E+01 18352   0.918E+01    0.187E+01
DAV:   9    -0.112875055677E+03    0.46390E+00   -0.32584E+00 17984   0.493E+01    0.155E+01
DAV:  10    -0.113117585947E+03   -0.24253E+00   -0.78034E-01 18320   0.211E+01    0.112E+01
DAV:  11    -0.112920748061E+03    0.19684E+00   -0.79053E-01 16224   0.270E+01    0.234E+00
DAV:  12    -0.112949244050E+03   -0.28496E-01   -0.10246E-01 18440   0.310E+00    0.861E-01
DAV:  13    -0.112947602101E+03    0.16419E-02   -0.19804E-02 17088   0.236E+00    0.398E-01
DAV:  14    -0.112948838546E+03   -0.12364E-02   -0.61239E-03 18448   0.192E+00    0.317E-01
DAV:  15    -0.112948343907E+03    0.49464E-03   -0.32354E-03 17152   0.145E+00    0.104E-01
DAV:  16    -0.112948419304E+03   -0.75396E-04   -0.45744E-04 18224   0.334E-01    0.584E-02
DAV:  17    -0.112948479708E+03   -0.60404E-04   -0.11649E-04 16760   0.182E-01    0.444E-02
DAV:  18    -0.112948467607E+03    0.12101E-04   -0.22454E-05 11776   0.177E-01    0.165E-02
DAV:  19    -0.112948476123E+03   -0.85152E-05   -0.21030E-05 10848   0.718E-02    0.116E-02
DAV:  20    -0.112948475815E+03    0.30723E-06   -0.49018E-06  6880   0.475E-02
   1 F= -.11294848E+03 E0= -.11294848E+03  d E =-.493951E-41  mag=     4.0000

CaCrF6, as DFT relaxed it:
R-3; a 5.080, b 5.080, c 14.266, α 90.0, β 90.0, γ 120.0
Ca 3b 0.333 0.667 0.167
Cr 3a 0.000 0.000 0.000
F 18f 0.673 0.628 0.259
Ca has 6 F at 2.26 Å; Cr has 6 F at 1.82 Å.

The relaxation of CaCrF6 on the coarser k-mesh, printed by the script:
step  energy/eV  volume/Å³  force/(eV/Å)  pressure/GPa  cycles
   1   -71.7974    115.459        0.0889        -1.617      20
   2  -71.80991    113.163          0.09        -1.505      13
   3  -71.83194    107.721          0.08        -0.749      13
   4  -71.83464    105.797        0.0167         0.266      12
   5  -71.83486    106.387        0.0007          0.26      10
   6  -71.81771    111.642        0.0695        -1.385      14
   7   -71.8338    107.513        0.0051        -0.249      13
   8  -71.83448    106.968         0.001        -0.122      12
   9  -71.83478    106.294        0.0023          0.03      12

VASP's OSZICAR for CaCrF6, on the final 6×6×5 k-mesh:
       N       E                     dE             d eps       ncg     rms          rms(c)
DAV:   1     0.141129608133E+04    0.14113E+04   -0.34018E+04 17556   0.192E+03
DAV:   2     0.134773575658E+03   -0.12765E+04   -0.11978E+04 22300   0.105E+03
DAV:   3    -0.984702950341E+02   -0.23324E+03   -0.22516E+03 27968   0.419E+02
DAV:   4    -0.112076144846E+03   -0.13606E+02   -0.13451E+02 27352   0.129E+02
DAV:   5    -0.112671516025E+03   -0.59537E+00   -0.58472E+00 25252   0.251E+01
DAV:   6    -0.112727492273E+03   -0.55976E-01   -0.55379E-01 25982   0.743E+00    0.280E+01
DAV:   7    -0.745468616137E+02    0.38181E+02   -0.20014E+01 22912   0.754E+01    0.165E+01
DAV:   8    -0.722691291212E+02    0.22777E+01   -0.17715E+01 27808   0.765E+01    0.153E+01
DAV:   9    -0.718293982256E+02    0.43973E+00   -0.17372E+00 26382   0.424E+01    0.122E+01
DAV:  10    -0.721151478266E+02   -0.28575E+00   -0.94489E-01 27784   0.253E+01    0.910E+00
DAV:  11    -0.718655153902E+02    0.24963E+00   -0.50124E-01 25882   0.184E+01    0.332E+00
DAV:  12    -0.718378754888E+02    0.27640E-01   -0.19211E-01 27916   0.122E+01    0.964E-01
DAV:  13    -0.718359173402E+02    0.19581E-02   -0.42384E-02 27796   0.442E+00    0.451E-01
DAV:  14    -0.718360421447E+02   -0.12480E-03   -0.73986E-03 28268   0.170E+00    0.272E-01
DAV:  15    -0.718365373811E+02   -0.49524E-03   -0.68975E-04 27366   0.334E-01    0.199E-01
DAV:  16    -0.718363992174E+02    0.13816E-03   -0.48364E-04 27374   0.644E-01    0.676E-02
DAV:  17    -0.718364023921E+02   -0.31747E-05   -0.43320E-05 25670   0.784E-02    0.434E-02
DAV:  18    -0.718364066335E+02   -0.42414E-05   -0.15601E-05 15376   0.637E-02    0.683E-03
DAV:  19    -0.718364070211E+02   -0.38753E-06   -0.18789E-06  9814   0.291E-02
   1 F= -.71836407E+02 E0= -.71836407E+02  d E =-.178989E-11  mag=     2.0000

GaF3, as DFT relaxed it:
R-3c; a 4.852, b 4.852, c 13.159, α 90.0, β 90.0, γ 120.0
Ga 6b 0.000 0.000 0.500
F 18e 0.700 0.667 0.417
Ga has 6 F at 1.89 Å.

The relaxation of GaF3 on the coarser k-mesh, printed by the script:
step  energy/eV  volume/Å³  force/(eV/Å)  pressure/GPa  cycles
   1  -62.15628      92.11        0.0524        -0.194      11
   2  -62.16608     90.277        0.0422         0.372      11
   3   -62.1701     89.157        0.0134        -0.202      12
   4  -62.16992      89.44        0.0018        -0.127      12

VASP's OSZICAR for GaF3, on the final 6×6×5 k-mesh:
       N       E                     dE             d eps       ncg     rms          rms(c)
DAV:   1    -0.621725364781E+02   -0.62173E+02   -0.14736E+00  6208   0.167E+01    0.180E+00
DAV:   2    -0.621708219842E+02    0.17145E-02   -0.14297E-01  8208   0.522E+00    0.172E+00
DAV:   3    -0.621716371236E+02   -0.81514E-03   -0.13231E-02  8912   0.114E+00    0.116E+00
DAV:   4    -0.621705368519E+02    0.11003E-02   -0.21821E-03  7888   0.716E-01    0.250E-01
DAV:   5    -0.621701788886E+02    0.35796E-03   -0.26773E-04  7296   0.281E-01    0.110E-01
DAV:   6    -0.621696964248E+02    0.48246E-03   -0.15648E-04  8448   0.184E-01    0.128E-01
DAV:   7    -0.621700123591E+02   -0.31593E-03   -0.46072E-05  8456   0.125E-01    0.256E-03
DAV:   8    -0.621700102744E+02    0.20847E-05   -0.24813E-06  4936   0.205E-02
   1 F= -.62170010E+02 E0= -.62170010E+02  d E =-.218115E-14
